# Charges and bonding: TbPrHf2F14, polymorph F2

Calculated with VASP (r²SCAN+rVV10, r²SCAN and HSE06).

The nominal charges in TbPrHf2F14 are Tb +3, Pr +3, Hf +4 and F -1.

Charges and bonding of TbPrHf2F14 in polymorph F2
Orderings: S18 (C2), 36 atoms, standing for 72% of the weight at 300 K; S16 (P-1), 36 atoms, standing for 28% of the weight at 300 K
Each share includes any other orderings that were assigned to it
4f electrons kept in the core: Tb and Pr
Method: Bader basins of the density in r²SCAN with rVV10, by critic2
Means are weighted over the orderings

Bader charges (e) and basin volumes (Å³), as each element's mean (± is the change with lighter settings and to HSE06, and at least 0.01)
Tb: +2.33 ± 0.02, nominal charge +3, volume 13.2
Pr: +2.44 ± 0.01, nominal charge +3, volume 16.6
Hf: +2.87 ± 0.03, nominal charge +4, volume 9.6
F: -0.75 ± 0.01, nominal charge -1, volume 14.2, sites from -0.78 to -0.73
Nominal charges are assumed with the formula, for every polymorph alike, and need not be this structure's oxidation states

Hirshfeld charges (e), as each element's mean
Tb +0.71, Pr +0.80, Hf +0.75, F -0.21

Least density on the line between neighbours (e/Å³), as a mean, with their mean distance and the ELF there
Hf–F: 0.65 at 2.05 Å, ELF 0.17
Tb–F: 0.39 at 2.29 Å, ELF 0.14
Pr–F: 0.35 at 2.40 Å, ELF 0.11

Range of the smooth density's electrostatic energy at the nuclei, among each element's sites (eV; not core levels: no exchange, correlation or one-centre terms)
S18 (C2): Tb 0.00, Pr 0.00, Hf 0.02, F 0.51
S16 (P-1): Tb 0.00, Pr 0.00, Hf 0.02, F 0.50

Wall time and hardware
Rough PBE steps, only to start the orbitals (for the charges), in VASP at 600 eV, 36 atoms of S18 (C2), 10 k-points, 175 bands: 220 s on 16 CPU cores (AMD EPYC)
r²SCAN+rVV10, self-consistent (for the charges), in VASP at 600 eV, 36 atoms of S18 (C2), 10 k-points, 175 bands: 312 s on 16 CPU cores (AMD EPYC)
r²SCAN+rVV10, ELF of converged orbitals (for the charges), in VASP at 600 eV, 36 atoms of S18 (C2), 10 k-points, 176 bands: 10 s on 16 CPU cores (AMD EPYC)
Rough PBE steps, only to start the orbitals (for the charges' error bars; the 3 starts that it took to settle the electrons), in VASP at 500 eV, 36 atoms of S18 (C2), 2 k-points, 180 bands: 74 s on 60 CPU cores (Intel(R) Xeon(R) Processor)
r²SCAN, self-consistent (for the charges' error bars; the 4 passes that it took to settle the electrons), in VASP at 500 eV, 36 atoms of S18 (C2), 2 k-points, 180 bands: 291 s on 60 CPU cores (Intel(R) Xeon(R) Processor)
HSE06, self-consistent from converged r²SCAN orbitals (for the charges' error bars), in VASP at 500 eV, 36 atoms of S18 (C2), 2 k-points, 180 bands: 239 s on 60 CPU cores (Intel(R) Xeon(R) Processor)
Rough PBE steps, only to start the orbitals (for the charges), in VASP at 600 eV, 36 atoms of S16 (P-1), 12 k-points, 175 bands: 181 s on 16 CPU cores (AMD EPYC)
r²SCAN+rVV10, self-consistent (for the charges), in VASP at 600 eV, 36 atoms of S16 (P-1), 12 k-points, 175 bands: 296 s on 16 CPU cores (AMD EPYC)
r²SCAN+rVV10, ELF of converged orbitals (for the charges), in VASP at 600 eV, 36 atoms of S16 (P-1), 12 k-points, 176 bands: 12 s on 16 CPU cores (AMD EPYC)
Rough PBE steps, only to start the orbitals (for the charges' error bars), in VASP at 500 eV, 36 atoms of S16 (P-1), 2 k-points, 180 bands: 20 s on 60 CPU cores (Intel(R) Xeon(R) Processor)
r²SCAN, self-consistent (for the charges' error bars), in VASP at 500 eV, 36 atoms of S16 (P-1), 2 k-points, 180 bands: 26 s on 60 CPU cores (Intel(R) Xeon(R) Processor)
HSE06, self-consistent from converged r²SCAN orbitals (for the charges' error bars), in VASP at 500 eV, 36 atoms of S16 (P-1), 2 k-points, 180 bands: 122 s on 60 CPU cores (Intel(R) Xeon(R) Processor)
Bader basins in critic2, 36 atoms of S18 (C2), grid 80×144×150: 6.7 s with 16 CPU threads (AMD EPYC)
Hirshfeld charges in critic2, 36 atoms of S18 (C2), grid 80×144×150: 14.5 s with 16 CPU threads (AMD EPYC)
Bader basins in critic2, 36 atoms of S16 (P-1), grid 80×144×150: 6.1 s with 16 CPU threads (AMD EPYC)
Hirshfeld charges in critic2, 36 atoms of S16 (P-1), grid 80×144×150: 15.2 s with 16 CPU threads (AMD EPYC)
